# Thermal conductivity of the lattice: Cs15Na3Nb2V2AsPO24, polymorph S599

The nominal charges in Cs15Na3Nb2V2AsPO24 are Cs +1, Na +1, Nb +5, V +5, As +5, P +5 and O -2.

Thermal conductivity of the lattice of polymorph S599, from three-phonon and isotope scattering in the learned potential (phono3py, relaxation times, with the terms between branches)
| T (K) | Mean over directions (W/(m K)) | Share from coherence between branches |
| --- | --- | --- |
| 100 | 0.351 | 57% |
| 200 | 0.339 | 75% |
| 300 | 0.346 | 81% |
| 600 | 0.361 | 88% |
| 900 | 0.367 | 91% |

At 300 K, in W/(m K)
| Mean | Error bar | Along a | Along b | Along c | Mean with 30 nm grains |
| --- | --- | --- | --- | --- | --- |
| 0.35 | ±0.03 | 0.361 | 0.348 | 0.336 | 0.341 |

Sources of the error bar of S599, added in quadrature
| Source | Arithmetic | Change (W/(m K)) |
| --- | --- | --- |
| Mesh, carried on to an endless one | (0.346 − 0.332)/(∛(120/36) − 1) | 0.028 |
| Range of the constants | 0.330 − 0.332 | −0.002 |

Diffusivity κ/C and effusivity √(κC) of S599, from the mean conductivity and the harmonic heat capacity
| T (K) | κ (W/(m K)) | C (MJ/(m³ K)) | Diffusivity (mm²/s) | Effusivity (W √s/(m² K)) |
| --- | --- | --- | --- | --- |
| 100 | 0.351 | 1.09 | 0.322 | 620 |
| 300 | 0.346 | 1.62 | 0.214 | 750 |
| 600 | 0.361 | 1.84 | 0.196 | 820 |

The modes of S599 at 300 K, with medians weighted by the heat carried as particles
| Median frequency (THz) | Speed (km/s) | Lifetime (ps) | Mean free path (nm) |
| --- | --- | --- | --- |
| 1.0 | 0.84 | 1.6 | 1.3 |

Anharmonicity of S599
| T (K) | Width ÷ frequency, capped at 100%, mean by heat capacity | Heat capacity in overdamped modes | Anharmonic share of the rms force |
| --- | --- | --- | --- |
| 100 | 3.8% | 0.0% | 21% |
| 300 | 9.3% | 0.0% | 37% |
| 600 | 16.7% | 0.0% | 61% |

Limits and warnings
The bar is the mean's alone, and covers the mesh and the range of the third-order constants, but those constants weren't tested against DFT for S599. It doesn't cover the harmonic supercell's size, four-phonon scattering, the shift of frequencies with temperature or defects, which may matter more.
In S599 the modes' widths at 300 K average 9% of their frequencies, counting none as over 100%, and modes wider than their frequency hold 0.0% of the heat capacity. The theory takes the widths to be small, so the value is far rougher than its bar.
In S599 61% of the rms force at 600 K isn't harmonic, so its values at that temperature and above are rough.
For Na in S599 47% of the rms force isn't harmonic at 300 K, so that element's motion is rough from there.
No separate long-range electric term is added to the phonons, so the splitting of longitudinal from transverse optical modes is missing at Γ and rough near it.
The values are for a perfect crystal, and assume that the phase survives at each temperature.

Wall time and hardware
The test of anharmonicity, the third-order constants and phono3py's three runs, in the learned potential, for S599 (48 atoms in the cell): 2,069 s on one H100 and 20 CPU cores, both shared with up to five other calculations.






Further known sources of error: the Lorentzian lines, which overstate the terms between branches.